# The linear electro-optic effect: Si3SnHgSe9, polymorph S58

The nominal charges in Si3SnHgSe9 are Si +4, Sn +4, Hg +2 and Se -2.

The state of this polymorph that was run is S64.

The modes are from r²SCAN+rVV10, and the response to a field from r²SCAN, in our DFT code.

A field changes the inverse of ε∞ by r times the field, which is the linear electro-optic effect. In a field too fast for the crystal to change its shape, r has two parts. The electrons' is −4d/n⁴ along a principal axis, from the second-harmonic tensor d that was calculated with the piezoelectricity. In pm/V, with the light's pairs xx, yy, zz, yz, xz and xy as rows and the field along x, y and z as columns, it is:

```
 0.346   0.976   0.140
 0.695  -0.667  -0.198
-1.011  -1.465   0.823
 0.002  -0.240  -1.275
 0.131   0.082  -0.908
 1.013   0.656   0.076
```

The ions' part comes from modes that both carry a dipole p and have a Raman tensor R. A field E moves the mode by p·E/ω², which changes ε∞ by 4πR/V times that. The dipoles and tensors are those calculated for the infrared and Raman spectra. Each mode gives the following to r₂₂, the largest entry of the whole, and to its own largest entry, in pm/V:

| cm⁻¹ | Symmetry | Size of p (e/√amu) | Size of R (Å²/√amu) | To r₂₂ | Its largest |
| --- | --- | --- | --- | --- | --- |
| 18.6 | A | 0.0044 | 0.594 | 0.0095 | 0.0334 |
| 19.8 | A | 0.0353 | 0.775 | -0.2372 | 0.2827 |
| 22.2 | A | 0.0702 | 0.465 | -0.2992 | 0.3301 |
| 24.3 | A | 0.0233 | 0.438 | 0.0320 | 0.0689 |
| 28.8 | A | 0.0198 | 0.704 | -0.0023 | 0.1530 |
| 29.8 | A | 0.0285 | 0.933 | -0.1174 | 0.2005 |
| 35.8 | A | 0.0633 | 0.924 | -0.1048 | 0.2348 |
| 39.1 | A | 0.1423 | 2.414 | -0.3621 | 1.1957 |
| 39.7 | A | 0.0740 | 0.856 | 0.0042 | 0.1677 |
| 40.3 | A | 0.0253 | 2.584 | -0.0095 | 0.3010 |
| 44.8 | A | 0.0964 | 1.032 | -0.3074 | 0.3074 |
| 48.0 | A | 0.1144 | 1.280 | -0.3026 | 0.5000 |
| 50.1 | A | 0.0989 | 1.870 | -0.1761 | 0.2750 |
| 54.6 | A | 0.0369 | 1.357 | 0.0391 | 0.0784 |
| 57.4 | A | 0.0236 | 2.524 | 0.0058 | 0.0744 |
| 58.1 | A | 0.0543 | 2.096 | 0.0017 | 0.2591 |
| 66.5 | A | 0.2265 | 1.055 | -0.1977 | 0.2300 |
| 68.5 | A | 0.0262 | 1.973 | -0.0119 | 0.0473 |
| 70.2 | A | 0.0637 | 3.152 | -0.0035 | 0.4148 |
| 75.3 | A | 0.0982 | 1.509 | 0.0064 | 0.1714 |
| 76.0 | A | 0.1959 | 1.827 | -0.1156 | 0.4594 |
| 76.9 | A | 0.1059 | 1.941 | -0.0475 | 0.1839 |
| 79.6 | A | 0.0539 | 2.057 | 0.0322 | 0.0963 |
| 82.0 | A | 0.1259 | 3.181 | 0.0917 | 0.3109 |
| 85.3 | A | 0.1126 | 1.009 | -0.0515 | 0.1183 |
| 93.2 | A | 0.0495 | 1.026 | -0.0056 | 0.0271 |
| 94.1 | A | 0.0451 | 2.571 | 0.0897 | 0.0897 |
| 96.1 | A | 0.0903 | 1.718 | -0.0482 | 0.0843 |
| 103.4 | A | 0.1297 | 2.324 | -0.1438 | 0.2077 |
| 104.7 | A | 0.0428 | 4.034 | -0.0267 | 0.0924 |
| 105.3 | A | 0.1581 | 1.661 | 0.0426 | 0.1985 |
| 109.6 | A | 0.0793 | 1.827 | -0.0048 | 0.0583 |
| 112.3 | A | 0.0738 | 3.403 | -0.0094 | 0.1147 |
| 115.9 | A | 0.1190 | 3.991 | 0.0614 | 0.2064 |
| 120.5 | A | 0.1738 | 2.012 | 0.0243 | 0.1443 |
| 125.2 | A | 0.1782 | 2.846 | -0.0366 | 0.1762 |
| 131.6 | A | 0.1600 | 2.596 | -0.0188 | 0.0979 |
| 132.4 | A | 0.0826 | 2.617 | 0.0369 | 0.0589 |
| 134.8 | A | 0.1433 | 1.731 | -0.0062 | 0.0868 |
| 136.2 | A | 0.1108 | 6.890 | -0.0392 | 0.2751 |
| 137.9 | A | 0.0942 | 3.355 | -0.0126 | 0.0781 |
| 139.2 | A | 0.1612 | 2.503 | 0.0987 | 0.0987 |
| 141.5 | A | 0.0944 | 4.171 | 0.0816 | 0.0940 |
| 159.3 | A | 0.0875 | 5.396 | -0.0861 | 0.1098 |
| 163.6 | A | 0.1509 | 3.167 | 0.0047 | 0.1360 |
| 180.1 | A | 0.2034 | 11.516 | -0.1962 | 0.3826 |
| 180.7 | A | 0.0680 | 3.751 | -0.0479 | 0.0479 |
| 188.8 | A | 0.0844 | 9.928 | 0.0560 | 0.1419 |
| 190.5 | A | 0.0325 | 12.018 | -0.0416 | 0.0670 |
| 200.4 | A | 0.3700 | 3.251 | -0.1546 | 0.2157 |
| 204.5 | A | 0.0683 | 4.419 | 0.0117 | 0.0364 |
| 213.0 | A | 0.0635 | 1.495 | 0.0015 | 0.0218 |
| 214.1 | A | 0.1085 | 2.154 | -0.0080 | 0.0336 |
| 215.6 | A | 0.0668 | 2.446 | -0.0086 | 0.0165 |
| 218.4 | A | 0.1308 | 2.709 | 0.0278 | 0.0702 |
| 219.8 | A | 0.3397 | 2.979 | -0.0631 | 0.1219 |
| 222.4 | A | 0.3854 | 2.245 | 0.0456 | 0.1054 |
| 228.2 | A | 0.3793 | 2.841 | -0.0078 | 0.1366 |
| 229.2 | A | 0.2974 | 3.221 | -0.0539 | 0.0905 |
| 231.0 | A | 0.1056 | 4.559 | -0.0327 | 0.0761 |
| 233.0 | A | 0.0249 | 6.660 | 0.0072 | 0.0170 |
| 244.8 | A | 0.3228 | 3.687 | -0.0463 | 0.1214 |
| 250.4 | A | 0.2075 | 4.103 | 0.0035 | 0.1161 |
| 339.5 | A | 0.1539 | 3.277 | -0.0074 | 0.0161 |
| 342.7 | A | 0.1024 | 4.251 | 0.0014 | 0.0273 |
| 389.0 | A | 1.1789 | 2.585 | 0.0402 | 0.1050 |
| 391.7 | A | 0.8181 | 2.104 | 0.0373 | 0.0455 |
| 393.3 | A | 0.7797 | 2.293 | -0.0129 | 0.0638 |
| 401.4 | A | 0.5213 | 4.513 | -0.0004 | 0.1355 |
| 404.6 | A | 0.5023 | 2.488 | 0.0403 | 0.0586 |
| 405.9 | A | 0.1828 | 3.563 | 0.0020 | 0.0179 |
| 406.5 | A | 0.4885 | 2.542 | 0.0066 | 0.0388 |
| 408.5 | A | 0.3195 | 4.048 | 0.0042 | 0.0621 |
| 423.8 | A | 0.6961 | 7.293 | 0.1397 | 0.2151 |
| 427.1 | A | 0.3842 | 6.466 | -0.0413 | 0.0760 |
| 432.3 | A | 0.6724 | 3.524 | -0.0051 | 0.1147 |
| 450.5 | A | 0.6156 | 2.291 | -0.0446 | 0.0446 |
| 456.6 | A | 0.3917 | 1.511 | 0.0049 | 0.0150 |
| 464.3 | A | 0.2178 | 2.083 | -0.0016 | 0.0142 |
| 470.0 | A | 0.2859 | 4.210 | -0.0109 | 0.0188 |
| 472.0 | A | 0.3855 | 2.497 | 0.0087 | 0.0250 |

Together with the electrons' part, the tensor at zero strain is:

```
-0.554   0.516   0.042
-0.561  -3.135   0.018
-2.515  -2.980   1.870
 0.447  -0.326  -2.049
 0.687   0.617  -1.605
 0.243  -0.059   0.536
```

So r₂₂ is -0.667 from the electrons plus -2.468 from the ions, or -3.135 pm/V. The estimate for d gives an error of 0.001, an error of 0.57 Å² in each atom's Raman slopes 0.088, the tests of the frequencies 0.004 and the error of ε∞ 0.013, which is 0.090 in quadrature. A slow field also strains the crystal, which adds a part that isn't included. The light's frequency is taken as zero.

The error bars are numerical, and rounded up. They leave out the functional's own error, which is usually the larger, and all effects of temperature.
